# The removal of an element for F1-1: Na2Li3In2Cu3Ag2Sn4S2O12

Its self-consistent runs, the preliminary ones and those for corrections included. Energies and band edges depend on the cutoff and k-points, and different programs and functionals share no zero
| Program | Functional | Cutoff (eV) | Cell | Å³/atom | k-points | Energy (eV) | Pressure (GPa) | Largest force (eV/Å) |
| --- | --- | --- | --- | --- | --- | --- | --- | --- |
| VASP | r2scan+rvv10 (spin) | 500 | Na2Li3Cu3In2Sn4O12S2 | 15.092 | 7 | −319.92448 |  | 0.1504 |
| VASP | r2scan+rvv10 | 600 | Na2Li3Cu3In2Sn4O12S2 | 14.865 | 7 | −319.95780 | −0.039 | 0.0196 |
| VASP | r2scan+rvv10 (spin) | 500 | Na2Li3Cu3In2Sn4O12S2 | 15.100 | 7 | −319.03396 |  | 1.4225 |
| VASP | r2scan+rvv10 | 600 | Na2Li3Cu3In2Sn4O12S2 | 14.865 | 7 | −319.95820 | 0.011 | 0.0148 |
| VASP | r2scan+rvv10 | 600 | Na2Li3Cu3In2Sn4O12S2 | 14.865 | 28 | −319.95956 | 0.010 | 0.0185 |
| VASP | r2scan+rvv10 (spin) | 500 | In16O24 | 13.093 | 4 | −570.43758 |  | 0.0326 |
| VASP | r2scan+rvv10 | 600 | In16O24 | 13.003 | 3 | −570.41631 | 0.024 | 0.0049 |
| VASP | r2scan+rvv10 | 600 | In16O24 | 13.003 | 8 | −570.43170 | 0.065 | 0.0064 |
| VASP | r2scan+rvv10 (spin) | 500 | Sn2O4 | 12.091 | 15 | −83.33456 |  | 0.0493 |
| VASP | r2scan+rvv10 | 600 | Sn2O4 | 12.034 | 12 | −83.33603 | −0.226 | 0.0032 |
| VASP | r2scan+rvv10 | 600 | Sn2O4 | 12.034 | 42 | −83.34061 | −0.148 | 0.0051 |
| VASP | r2scan+rvv10 (spin) | 500 | Na1In1S2 | 21.059 | 10 | −45.67285 |  | 0.0413 |
| VASP | r2scan+rvv10 | 600 | Na1In1S2 | 20.640 | 8 | −45.62071 | 0.138 | 0.0192 |
| VASP | r2scan+rvv10 | 600 | Na1In1S2 | 20.640 | 35 | −45.68149 | 0.060 | 0.0417 |
| VASP | r2scan+rvv10 (spin) | 500 | Li4Sn2O6 | 9.649 | 15 | −124.83000 |  | 0.0270 |
| VASP | r2scan+rvv10 | 600 | Li4Sn2O6 | 9.570 | 10 | −124.84735 | 0.087 | 0.0088 |
| VASP | r2scan+rvv10 | 600 | Li4Sn2O6 | 9.570 | 60 | −124.85040 | 0.076 | 0.0086 |
| VASP | r2scan+rvv10 (spin) | 500 | Na4S2O8 | 12.435 | 12 | −103.03082 |  | 0.0555 |
| VASP | r2scan+rvv10 | 600 | Na4S2O8 | 12.143 | 7 | −103.09043 | 0.019 | 0.0029 |
| VASP | r2scan+rvv10 | 600 | Na4S2O8 | 12.143 | 28 | −103.09106 | 0.049 | 0.0031 |
| VASP | r2scan+rvv10 (spin) | 500 | Na4In4Sn4O16 | 12.288 | 8 | −346.30389 |  | 0.1001 |
| VASP | r2scan+rvv10 | 600 | Na4In4Sn4O16 | 12.152 | 8 | −346.31914 | 0.001 | 0.0151 |
| VASP | r2scan+rvv10 | 600 | Na4In4Sn4O16 | 12.152 | 20 | −346.32817 | 0.006 | 0.0152 |
| VASP | r2scan+rvv10 | 600 | Na2Li3Cu3In2Sn4O12S2 | 14.865 | 16 | −319.95933 | 0.043 | 0.0182 |
